# A shear to the peak of the stress for F3-1: Lu9Nb2Tl

Its self-consistent runs, the preliminary ones and those for corrections included. Energies and band edges depend on the cutoff and k-points, and different programs and functionals share no zero
| Program | Functional | Cutoff (eV) | Cell | Å³/atom | k-points | Energy (eV) | Pressure (GPa) | Largest force (eV/Å) |
| --- | --- | --- | --- | --- | --- | --- | --- | --- |
| Our DFT code | r2scan+rvv10 | 500 | Lu36Nb8Tl4 | 25.777 | 20 | −612991.71268 | −0.001 | 0.0022 |
| Our DFT code | r2scan+rvv10 | 500 | Lu36Nb8Tl4 | 25.777 | 35 | −612991.72547 | 0.004 | 0.0373 |
| Our DFT code | r2scan+rvv10 | 500 | Lu36Nb8Tl4 | 25.777 | 41 | −612991.74660 | 0.026 | 0.0006 |
| Our DFT code | r2scan+rvv10 | 500 | Lu36Nb8Tl4 | 26.034 | 41 | −612991.70118 | −0.511 | 0.0016 |
| Our DFT code | r2scan+rvv10 | 500 | Lu36Nb8Tl4 | 26.034 | 41 | −612991.70029 | −0.516 | 0.0007 |
| Our DFT code | r2scan+rvv10 | 500 | Lu36Nb8Tl4 | 26.034 | 41 | −612991.73262 | −0.509 | 0.0015 |
| Our DFT code | r2scan+rvv10 | 500 | Lu36Nb8Tl4 | 25.777 | 41 | −612991.72811 | 0.023 | 0.0021 |
| Our DFT code | r2scan+rvv10 | 500 | Lu36Nb8Tl4 | 25.777 | 41 | −612991.73154 | 0.034 | 0.0009 |
| Our DFT code | r2scan+rvv10 | 500 | Lu36Nb8Tl4 | 25.788 | 41 | −612991.75563 | 0.006 | 0.0016 |
| Our DFT code | r2scan+rvv10 | 500 | Lu36Nb8Tl4 | 25.791 | 41 | −612991.75567 | −0.000 | 0.0006 |
| Our DFT code | r2scan+rvv10 | 500 | Lu36Nb8Tl4 | 25.827 | 41 | −612991.39600 | −0.040 | 0.0008 |
| Our DFT code | r2scan+rvv10 | 500 | Lu36Nb8Tl4 | 25.805 | 41 | −612991.46312 | 0.000 | 0.0015 |
| Our DFT code | r2scan+rvv10 | 500 | Lu36Nb8Tl4 | 25.804 | 41 | −612991.46316 | 0.002 | 0.0018 |
| Our DFT code | r2scan+rvv10 | 500 | Lu36Nb8Tl4 | 25.822 | 41 | −612990.45820 | 0.097 | 0.0009 |
| Our DFT code | r2scan+rvv10 | 500 | Lu36Nb8Tl4 | 25.868 | 41 | −612990.45770 | −0.002 | 0.0006 |
| Our DFT code | r2scan+rvv10 | 500 | Lu36Nb8Tl4 | 25.929 | 41 | −612988.81136 | 0.170 | 0.0054 |
| Our DFT code | r2scan+rvv10 | 500 | Lu36Nb8Tl4 | 26.005 | 41 | −612988.79913 | 0.001 | 0.0058 |
| Our DFT code | r2scan+rvv10 | 500 | Lu36Nb8Tl4 | 26.007 | 41 | −612988.80545 | −0.001 | 0.0043 |
| Our DFT code | r2scan+rvv10 | 500 | Lu36Nb8Tl4 | 26.138 | 41 | −612990.56052 | −0.624 | 0.0069 |
| Our DFT code | r2scan+rvv10 | 500 | Lu36Nb8Tl4 | 25.902 | 41 | −612990.96018 | −0.155 | 0.0043 |
| Our DFT code | r2scan+rvv10 | 500 | Lu36Nb8Tl4 | 25.822 | 41 | −612990.99147 | 0.013 | 0.0071 |
| Our DFT code | r2scan+rvv10 | 500 | Lu36Nb8Tl4 | 25.827 | 41 | −612990.99386 | 0.000 | 0.0081 |
| Our DFT code | r2scan+rvv10 | 500 | Lu36Nb8Tl4 | 25.939 | 41 | −612989.70297 | −0.019 | 0.0079 |
| Our DFT code | r2scan+rvv10 | 500 | Lu36Nb8Tl4 | 26.073 | 41 | −612989.90274 | −0.356 | 0.0046 |
| Our DFT code | r2scan+rvv10 | 500 | Lu36Nb8Tl4 | 25.910 | 41 | −612990.05405 | −0.017 | 0.0112 |
| Our DFT code | r2scan+rvv10 | 500 | Lu36Nb8Tl4 | 25.902 | 41 | −612990.05616 | 0.002 | 0.0123 |
| Our DFT code | r2scan+rvv10 | 500 | Lu36Nb8Tl4 | 25.973 | 41 | −612989.27051 | −0.014 | 0.0119 |
| Our DFT code | r2scan+rvv10 | 500 | Lu36Nb8Tl4 | 26.040 | 41 | −612988.31066 | 0.026 | 0.0058 |
